# Optical properties: KRb4Mg9Au4H27, polymorph S8

The nominal charges in KRb4Mg9Au4H27 are K +1, Rb +1, Mg +2, Au +1 and H -1.

Optical properties of KRb4Mg9Au4H27 in polymorph S8
Structure: S8 (P1), 45 atoms
Method: independent electrons in r²SCAN+rVV10, shifted by 0.44 eV to HSE06's gap
Left out: excitons, local fields (not in the ±; a field response has them), transitions that need a phonon, spin–orbit coupling in the spectrum, bands over 25 eV up


VASP, static dielectric tensor before the shift
     E(ev)        X           Y           Z          XY          YZ          ZX
    0.000000    3.900540    3.743530    3.661846    0.060653   -0.170135   -0.060647

VASP, HSE06's levels at the band edges (eV)
 k-point     1 :       0.0000    0.0000    0.0000
  band No.  band energies     occupation
     82      -0.8907      2.00000
     83      -0.2167      2.00000
     84       3.1341      0.00000
     85       3.3512      0.00000
 k-point     9 :       0.0000    0.3333    0.0000
  band No.  band energies     occupation
     82      -0.9435      2.00000
     83      -0.2500      2.00000
     84       3.0516      0.00000
     85       3.3297      0.00000

Direct transitions in r²SCAN+rVV10, with oscillator strengths f along x, y, z
lowest: 2.858 eV at (0, 0.333, 0), (Au d 48%, H s 23% and Au s 21%) → (Au p 45% and Rb s 15%), f = 0.6106, 0.0428, 0.0410

First and highest prominent peaks of the mean ε₂ below 13 eV
4.54 eV: 4.03, H s → Au p 17% and Au d → Au p 13%
6.78 eV: 5.16

Highest prominent peak of the loss function below 25 eV
13.2 eV: 0.92
at the end of that range it is higher, 1.45, so that peak isn't the main loss
the last 2 eV aren't reliable (no local fields, and the bands are running out)

Colour of daylight after 10 µm (CIELAB)
after the shift: L* 100, a* 0, b* 0
with no shift: L* 100, a* -6, b* 10

Values (± is the change between k-meshes, and at least the last digit)
Gap in r²SCAN+rVV10 (eV): 2.83
Gap in HSE06 (eV): 3.27 ± 0.02
Least direct gap after the shift (eV): 3.30 ± 0.02
Gap in HSE06 with r²SCAN's spin–orbit change (eV): 3.21 ± 0.02
Mean electronic permittivity after the shift: 3.59 ± 0.01
Most that the missing bands could add to it, by the sum rule: 0.16
Mean permittivity with no shift: 3.77
Mean index at 589 nm: 1.982 ± 0.002
Birefringence at 589 nm without local fields: 0.160 ± 0.001
Abbe number: 13 ± 1
Energy at which absorption first reaches 1 per µm (eV): 3.34 ± 0.03
Absorption 0.5 eV above the least direct gap (1/µm): 9.3 ± 2.4
Exciton's radius in the hydrogen model (Å): 3.2 (under the model's least radius, 8; binding: no value)
Ideal solar efficiency of a 500 nm film (%): 2.0 ± 0.2
Solar limit of a perfect absorber with the same gap (%): 2.5 ± 0.1



Wall time and hardware
Rough PBE steps, only to start the orbitals (for the spectrum; the 2 starts that it took to settle the electrons), in VASP at 600 eV, 45 atoms of S8 (P1), 8 k-points, 124 bands: 315 s on 16 CPU cores (AMD EPYC)
r²SCAN+rVV10, self-consistent (for the spectrum; the 2 passes that it took to settle the electrons), in VASP at 600 eV, 45 atoms of S8 (P1), 8 k-points, 124 bands: 1121 s on 16 CPU cores (AMD EPYC)
r²SCAN+rVV10, dielectric function at the held density (for the spectrum), in VASP at 600 eV, 45 atoms of S8 (P1), 10 k-points, 288 bands: 438 s on 16 CPU cores (AMD EPYC)
r²SCAN+rVV10, dielectric function at the held density (for the spectrum), in VASP at 600 eV, 45 atoms of S8 (P1), 26 k-points, 288 bands: 1052 s on 16 CPU cores (AMD EPYC)
r²SCAN+rVV10, dipoles at single k-points at the held density (for the spectrum), in VASP at 600 eV, 45 atoms of S8 (P1), 2 k-points, 144 bands: 82 s on 16 CPU cores (AMD EPYC)
Rough PBE steps, only to start the orbitals (for HSE06's gap; the 2 starts that it took to settle the electrons), in VASP at 500 eV, 45 atoms of S8 (P1), 8 k-points, 124 bands: 159 s on 16 CPU cores (Intel(R) Xeon(R) Processor @ 2.80GHz)
r²SCAN, self-consistent (for HSE06's gap; the 2 passes that it took to settle the electrons), in VASP at 500 eV, 45 atoms of S8 (P1), 8 k-points, 124 bands: 711 s on 16 CPU cores (Intel(R) Xeon(R) Processor @ 2.80GHz)
r²SCAN, continued with the band edges' points (for HSE06's gap), in VASP at 500 eV, 45 atoms of S8 (P1), 9 k-points, 124 bands: 182 s on 16 CPU cores (Intel(R) Xeon(R) Processor @ 2.80GHz)
HSE06, self-consistent from converged r²SCAN orbitals (for HSE06's gap), in VASP at 500 eV, 45 atoms of S8 (P1), 9 k-points, 104 bands: 1246 s on 16 CPU cores (Intel(R) Xeon(R) Processor @ 2.80GHz)
Rough PBE steps, only to start the orbitals (for the error bar of HSE06's gap; the 2 starts that it took to settle the electrons), in VASP at 500 eV, 45 atoms of S8 (P1), 2 k-points, 124 bands: 60 s on 16 CPU cores (AMD EPYC)
r²SCAN, self-consistent (for the error bar of HSE06's gap; the 2 passes that it took to settle the electrons), in VASP at 500 eV, 45 atoms of S8 (P1), 2 k-points, 124 bands: 224 s on 16 CPU cores (AMD EPYC)
r²SCAN, continued with the band edges' points (for the error bar of HSE06's gap), in VASP at 500 eV, 45 atoms of S8 (P1), 3 k-points, 124 bands: 89 s on 16 CPU cores (AMD EPYC)
HSE06, self-consistent from converged r²SCAN orbitals (for the error bar of HSE06's gap), in VASP at 500 eV, 45 atoms of S8 (P1), 3 k-points, 112 bands: 162 s on 16 CPU cores (AMD EPYC)
Rough PBE steps, only to start the orbitals (for the spin–orbit change), in VASP at 500 eV, 45 atoms of S8 (P1), 8 k-points, 124 bands: 94 s on 16 CPU cores (AMD EPYC)
r²SCAN, self-consistent (for the spin–orbit change), in VASP at 500 eV, 45 atoms of S8 (P1), 8 k-points, 124 bands: 125 s on 16 CPU cores (AMD EPYC)
r²SCAN, continued with the band edges' points (for the spin–orbit change), in VASP at 500 eV, 45 atoms of S8 (P1), 9 k-points, 124 bands: 171 s on 16 CPU cores (AMD EPYC)
Rough PBE steps, only to start the orbitals of spinors (for the spin–orbit change), in VASP at 500 eV, 45 atoms of S8 (P1), 8 k-points, 248 bands: 504 s on 16 CPU cores (AMD EPYC)
r²SCAN with spin–orbit coupling, self-consistent (for the spin–orbit change), in VASP at 500 eV, 45 atoms of S8 (P1), 8 k-points, 248 bands: 794 s on 16 CPU cores (AMD EPYC)
r²SCAN with spin–orbit coupling, continued with the band edges' points (for the spin–orbit change), in VASP at 500 eV, 45 atoms of S8 (P1), 9 k-points, 248 bands: 964 s on 16 CPU cores (AMD EPYC)

Further known sources of error: the limited number of empty bands.
